# A search under pressure: Dy5Al2N3F12

DFT here is VASP in r²SCAN+rVV10.

P1 at 15 GPa, as DFT relaxed it:
P1; a 7.196, b 7.323, c 9.978, α 100.7, β 111.1, γ 103.8
Dy 0.758 0.090 0.978
Dy 0.493 0.764 0.605
Dy 0.579 0.820 0.233
Dy 0.543 0.267 0.459
Dy 0.805 0.500 0.859
Dy 0.249 0.094 0.967
Dy 0.989 0.775 0.599
Dy 0.079 0.822 0.240
Dy 0.019 0.326 0.380
Dy 0.311 0.507 0.863
Al 0.175 0.445 0.127
Al 0.398 0.154 0.713
Al 0.668 0.433 0.115
Al 0.894 0.155 0.719
N 0.562 0.300 0.913
N 0.433 0.498 0.107
N 0.606 0.128 0.644
N 0.006 0.283 0.925
N 0.949 0.443 0.186
N 0.130 0.103 0.711
F 0.587 0.700 0.830
F 0.202 0.117 0.416
F 0.222 0.243 0.197
F 0.384 0.004 0.256
F 0.829 0.918 0.767
F 0.462 0.857 0.010
F 0.358 0.472 0.438
F 0.686 0.815 0.486
F 0.137 0.660 0.049
F 0.714 0.570 0.637
F 0.332 0.693 0.306
F 0.397 0.375 0.661
F 0.102 0.746 0.825
F 0.779 0.126 0.426
F 0.589 0.203 0.160
F 0.856 0.027 0.202
F 0.404 0.926 0.773
F 0.999 0.920 0.023
F 0.788 0.469 0.415
F 0.214 0.832 0.490
F 0.753 0.673 0.069
F 0.185 0.576 0.603
F 0.867 0.770 0.345
F 0.957 0.393 0.686
Dy has 7 to 10 N/F at 2.13–2.78 Å; Al has 5 or 6 N/F at 1.79–2.02 Å.

VASP's OSZICAR for P1 at 15 GPa, and the stress from its OUTCAR, to which the script adds a correction for the finite basis (the Pulay stress):
       N       E                     dE             d eps       ncg     rms          rms(c)
DAV:   1    -0.622226353867E+03   -0.62223E+03   -0.10009E+01 13752   0.164E+01    0.599E+00
DAV:   2    -0.622162680200E+03    0.63674E-01   -0.90316E-01 15176   0.472E+00    0.371E+00
DAV:   3    -0.622157099846E+03    0.55804E-02   -0.23622E-01 16464   0.223E+00    0.210E+00
DAV:   4    -0.622151778976E+03    0.53209E-02   -0.36361E-02 15744   0.107E+00    0.787E-01
DAV:   5    -0.622151712032E+03    0.66944E-04   -0.25564E-03 15888   0.219E-01    0.177E-01
DAV:   6    -0.622151704217E+03    0.78153E-05   -0.22280E-04 15568   0.711E-02    0.101E-01
DAV:   7    -0.622151683715E+03    0.20502E-04   -0.37618E-05 10328   0.349E-02    0.432E-02
DAV:   8    -0.622151695381E+03   -0.11666E-04   -0.10813E-05  7800   0.269E-02
   1 F= -.62215170E+03 E0= -.62215170E+03  d E =-.232772E-11
  in kB     146.31974   146.34941   146.43541    -0.05452    -0.04219    -0.03665
  external pressure =      146.37 kB  Pullay stress =        0.00 kB

P2 at 15 GPa, as DFT relaxed it:
P1; a 7.185, b 7.319, c 9.307, α 106.8, β 90.3, γ 104.0
Dy 0.266 0.107 0.989
Dy 0.184 0.769 0.607
Dy 0.452 0.833 0.240
Dy 0.306 0.277 0.471
Dy 0.369 0.519 0.878
Dy 0.766 0.096 0.961
Dy 0.684 0.777 0.599
Dy 0.947 0.827 0.236
Dy 0.818 0.325 0.371
Dy 0.862 0.493 0.840
Al 0.108 0.455 0.129
Al 0.032 0.153 0.716
Al 0.603 0.441 0.116
Al 0.524 0.154 0.713
N 0.067 0.290 0.923
N 0.376 0.515 0.121
N 0.268 0.116 0.647
N 0.564 0.296 0.915
N 0.848 0.436 0.174
N 0.768 0.112 0.694
F 0.159 0.713 0.827
F 0.986 0.119 0.419
F 0.119 0.253 0.201
F 0.244 0.014 0.259
F 0.451 0.927 0.774
F 0.443 0.864 0.012
F 0.126 0.474 0.441
F 0.439 0.825 0.489
F 0.098 0.662 0.052
F 0.390 0.586 0.637
F 0.169 0.699 0.307
F 0.086 0.384 0.673
F 0.682 0.739 0.829
F 0.556 0.132 0.427
F 0.502 0.216 0.174
F 0.745 0.026 0.197
F 0.985 0.916 0.760
F 0.982 0.932 0.024
F 0.577 0.476 0.419
F 0.951 0.805 0.479
F 0.715 0.668 0.054
F 0.874 0.561 0.610
F 0.683 0.767 0.338
F 0.583 0.391 0.674
Dy has 7 to 10 N/F at 2.11–2.79 Å; Al has 5 or 6 N/F at 1.80–2.01 Å.

VASP's OSZICAR for P2 at 15 GPa, and the stress from its OUTCAR, to which the script adds a correction for the finite basis (the Pulay stress):
       N       E                     dE             d eps       ncg     rms          rms(c)
DAV:   1    -0.621857312149E+03   -0.62186E+03   -0.10010E+01 13808   0.165E+01    0.593E+00
DAV:   2    -0.621794232375E+03    0.63080E-01   -0.92074E-01 15184   0.476E+00    0.369E+00
DAV:   3    -0.621788461980E+03    0.57704E-02   -0.23981E-01 16552   0.226E+00    0.211E+00
DAV:   4    -0.621783170760E+03    0.52912E-02   -0.36978E-02 15712   0.106E+00    0.823E-01
DAV:   5    -0.621783105693E+03    0.65067E-04   -0.27580E-03 15840   0.235E-01    0.179E-01
DAV:   6    -0.621783098349E+03    0.73443E-05   -0.25667E-04 15512   0.788E-02    0.105E-01
DAV:   7    -0.621783077927E+03    0.20422E-04   -0.38947E-05 10864   0.353E-02    0.418E-02
DAV:   8    -0.621783090044E+03   -0.12117E-04   -0.10024E-05  7744   0.252E-02
   1 F= -.62178309E+03 E0= -.62178309E+03  d E =-.132316E-27
  in kB     147.57365   147.14208   147.03652    -0.10229     0.16480     0.05005
  external pressure =      147.25 kB  Pullay stress =        0.00 kB

P3 at 15 GPa, as DFT relaxed it:
P1; a 6.764, b 7.318, c 10.389, α 69.5, β 85.0, γ 72.1
Dy 0.507 0.588 0.186
Dy 0.412 0.482 0.833
Dy 0.841 0.221 0.650
Dy 0.271 0.397 0.508
Dy 0.987 0.244 0.008
Dy 0.583 0.022 0.179
Dy 0.409 0.002 0.817
Dy 0.868 0.704 0.644
Dy 0.350 0.889 0.486
Dy 0.961 0.757 0.005
Al 0.765 0.625 0.399
Al 0.959 0.363 0.262
Al 0.741 0.119 0.388
Al 0.089 0.848 0.265
N 0.871 0.718 0.226
N 0.720 0.392 0.373
N 0.944 0.473 0.549
N 0.380 0.835 0.284
N 0.923 0.119 0.239
N 0.677 0.871 0.443
F 0.157 0.894 0.083
F 0.928 0.015 0.532
F 0.114 0.742 0.455
F 0.328 0.175 0.983
F 0.579 0.844 0.015
F 0.788 0.067 0.002
F 0.240 0.342 0.735
F 0.228 0.555 0.290
F 0.310 0.715 0.937
F 0.066 0.533 0.888
F 0.496 0.525 0.591
F 0.794 0.874 0.802
F 0.160 0.225 0.390
F 0.596 0.203 0.803
F 0.525 0.763 0.718
F 0.540 0.369 0.043
F 0.803 0.507 0.073
F 0.213 0.086 0.629
F 0.152 0.400 0.133
F 0.183 0.734 0.683
F 0.779 0.433 0.815
F 0.058 0.071 0.844
F 0.554 0.132 0.597
F 0.486 0.241 0.296
Dy has 6 to 10 N/F at 2.07–2.62 Å; Al has 4 to 6 N/F at 1.78–2.12 Å.

VASP's OSZICAR for P3 at 15 GPa, and the stress from its OUTCAR, to which the script adds a correction for the finite basis (the Pulay stress):
       N       E                     dE             d eps       ncg     rms          rms(c)
DAV:   1    -0.622174578165E+03   -0.62217E+03   -0.10026E+01 14144   0.161E+01    0.586E+00
DAV:   2    -0.622076416145E+03    0.98162E-01   -0.10187E+00 15192   0.501E+00    0.382E+00
DAV:   3    -0.622078789859E+03   -0.23737E-02   -0.38541E-01 16176   0.259E+00    0.211E+00
DAV:   4    -0.622067822378E+03    0.10967E-01   -0.10377E-01 15752   0.154E+00    0.996E-01
DAV:   5    -0.622067204643E+03    0.61774E-03   -0.90130E-03 15144   0.377E-01    0.288E-01
DAV:   6    -0.622067121298E+03    0.83345E-04   -0.20940E-03 15736   0.184E-01    0.155E-01
DAV:   7    -0.622067108574E+03    0.12724E-04   -0.18544E-04 11512   0.517E-02    0.668E-02
DAV:   8    -0.622067107108E+03    0.14664E-05   -0.38691E-05  9408   0.335E-02
   1 F= -.62206711E+03 E0= -.62206711E+03  d E =-.332660E-27
  in kB     146.94920   147.05451   147.06216     0.02070    -0.00073     0.01991
  external pressure =      147.02 kB  Pullay stress =        0.00 kB

S1 at 15 GPa, as DFT relaxed it:
Cc; a 7.033, b 24.505, c 5.853, α 90.0, β 100.7, γ 90.0
Dy 4a 0.013 0.948 0.784
Dy 4a 0.125 0.824 0.162
Dy 4a 0.113 0.739 0.655
Dy 4a 0.219 0.601 0.788
Dy 4a 0.967 0.633 0.186
Al 4a 0.139 0.502 0.015
Al 4a 0.756 0.537 0.879
N 4a 0.992 0.563 0.969
N 4a 0.679 0.508 0.595
N 4a 0.287 0.512 0.798
F 4a 0.228 0.811 0.544
F 4a 0.945 0.785 0.864
F 4a 0.578 0.763 0.752
F 4a 0.138 0.659 0.502
F 4a 0.977 0.669 0.831
F 4a 0.623 0.597 0.947
F 4a 0.310 0.776 0.975
F 4a 0.938 0.894 0.062
F 4a 0.367 0.686 0.835
F 4a 0.237 0.877 0.903
F 4a 0.792 0.878 0.654
F 4a 0.031 0.563 0.458
Dy has 7 to 9 N/F at 2.10–2.55 Å; Al has 4 N/F at 1.77–1.84 Å.

VASP's OSZICAR for S1 at 15 GPa, and the stress from its OUTCAR, to which the script adds a correction for the finite basis (the Pulay stress):
       N       E                     dE             d eps       ncg     rms          rms(c)
DAV:   1    -0.623202456361E+03   -0.62320E+03   -0.87633E+00  9256   0.163E+01    0.597E+00
DAV:   2    -0.623193468509E+03    0.89879E-02   -0.10824E+00 10136   0.495E+00    0.430E+00
DAV:   3    -0.623181593940E+03    0.11875E-01   -0.23068E-01 10784   0.262E+00    0.215E+00
DAV:   4    -0.623175663011E+03    0.59309E-02   -0.59095E-02 11024   0.138E+00    0.683E-01
DAV:   5    -0.623174685340E+03    0.97767E-03   -0.51113E-03 10360   0.378E-01    0.226E-01
DAV:   6    -0.623174906747E+03   -0.22141E-03   -0.16305E-03  9976   0.198E-01    0.136E-01
DAV:   7    -0.623174820684E+03    0.86064E-04   -0.13112E-04  9600   0.741E-02    0.570E-02
DAV:   8    -0.623174783119E+03    0.37565E-04   -0.10565E-04  9256   0.725E-02    0.168E-02
DAV:   9    -0.623174786252E+03   -0.31331E-05   -0.61421E-05  7872   0.371E-02
   1 F= -.62317479E+03 E0= -.62317479E+03  d E =-.573593E-13
  in kB     147.15048   147.29453   146.98024     0.00000    -0.00000     0.05662
  external pressure =      147.14 kB  Pullay stress =        0.00 kB

AlN at 15 GPa, as DFT relaxed it:
Fm-3m; a 3.965, b 3.965, c 3.965, α 90.0, β 90.0, γ 90.0
Al 4b 0.500 0.000 0.000
N 4a 0.000 0.000 0.000
Al has 6 N at 1.98 Å.

VASP's OSZICAR for AlN at 15 GPa, and the stress from its OUTCAR, to which the script adds a correction for the finite basis (the Pulay stress):
       N       E                     dE             d eps       ncg     rms          rms(c)
DAV:   1    -0.187045113096E+02   -0.18705E+02   -0.44377E-01  3344   0.218E+00    0.183E+00
DAV:   2    -0.187027819985E+02    0.17293E-02   -0.14329E-02  4160   0.429E-01    0.110E+00
DAV:   3    -0.187032088410E+02   -0.42684E-03   -0.18432E-03  3760   0.112E-01    0.376E-01
DAV:   4    -0.187033421620E+02   -0.13332E-03   -0.21827E-04  4128   0.765E-02    0.227E-02
DAV:   5    -0.187033447896E+02   -0.26276E-05   -0.22864E-06  3424   0.618E-03    0.740E-03
DAV:   6    -0.187033466570E+02   -0.18674E-05   -0.56625E-07  4048   0.232E-03    0.542E-04
DAV:   7    -0.187033466207E+02    0.36307E-07   -0.22362E-08  2208   0.520E-04
   1 F= -.18703347E+02 E0= -.18703347E+02  d E =-.806795E-11
  in kB     147.66928   147.66928   147.66928     0.00000     0.00000     0.00000
  external pressure =      147.67 kB  Pullay stress =        0.00 kB
